# Charges and bonding: Li5H2NO2, polymorph S30

Calculated with VASP (r²SCAN+rVV10, r²SCAN and HSE06).

The nominal charges in Li5H2NO2 are Li +1, H +1, N -3 and O -2.

Charges and bonding of Li5H2NO2 in polymorph S30
Structure: S30 (P1), 40 atoms
Method: Bader basins of the density in r²SCAN with rVV10, by critic2

Bader charges (e) and basin volumes (Å³), as each element's mean (± is the change with lighter settings and to HSE06, and at least 0.01)
Li: +0.87 ± 0.01, nominal charge +1, volume 2.9
H: +0.36 ± 0.01, nominal charge +1, volume 3.9
N: -1.60 ± 0.03, nominal charge -3, volume 18.0
O: -1.73 ± 0.01, nominal charge -2, volume 18.8
Nominal charges are assumed with the formula, for every polymorph alike, and need not be this structure's oxidation states

Hirshfeld charges (e), as each element's mean
Li +0.20, H +0.10, N -0.36, O -0.42

Least density on the line between neighbours (e/Å³), as a mean, with their mean distance and the ELF there
H–N: 2.25 at 1.02 Å, ELF 0.98
Li–N: 0.20 at 2.00 Å, ELF 0.03
Li–O: 0.19 at 2.00 Å, ELF 0.02
Li–Li: 0.08 at 2.31 Å, ELF 0.04

Range of the smooth density's electrostatic energy at the nuclei, among each element's sites (eV; not core levels: no exchange, correlation or one-centre terms)
Li 0.06, H 0.03, N 0.01, O 0.02

Wall time and hardware
Rough PBE steps, only to start the orbitals (for the charges), in VASP at 600 eV, 40 atoms of S30 (P1), 13 k-points, 104 bands: 81 s on 16 CPU cores (Intel(R) Xeon(R) Processor @ 2.80GHz)
r²SCAN+rVV10, self-consistent (for the charges), in VASP at 600 eV, 40 atoms of S30 (P1), 13 k-points, 104 bands: 155 s on 16 CPU cores (Intel(R) Xeon(R) Processor @ 2.80GHz)
r²SCAN+rVV10, ELF of converged orbitals (for the charges), in VASP at 600 eV, 40 atoms of S30 (P1), 13 k-points, 104 bands: 7 s on 16 CPU cores (Intel(R) Xeon(R) Processor @ 2.80GHz)
Rough PBE steps, only to start the orbitals (for the charges' error bars), in VASP at 500 eV, 40 atoms of S30 (P1), 5 k-points, 104 bands: 37 s on 16 CPU cores (Intel(R) Xeon(R) Processor)
r²SCAN, self-consistent (for the charges' error bars), in VASP at 500 eV, 40 atoms of S30 (P1), 5 k-points, 104 bands: 94 s on 16 CPU cores (Intel(R) Xeon(R) Processor)
HSE06, self-consistent from converged r²SCAN orbitals (for the charges' error bars), in VASP at 500 eV, 40 atoms of S30 (P1), 5 k-points, 96 bands: 651 s on 16 CPU cores (Intel(R) Xeon(R) Processor)
Bader basins in critic2, 40 atoms of S30 (P1), grid 60×60×486: 4.6 s with 16 CPU threads (Intel(R) Xeon(R) Processor @ 2.80GHz)
Hirshfeld charges in critic2, 40 atoms of S30 (P1), grid 60×60×486: 49.1 s with 16 CPU threads (Intel(R) Xeon(R) Processor @ 2.80GHz)
